# A swap for S2033: Si3SnGeO9

Its self-consistent runs, the preliminary ones and those for corrections included. Energies and band edges depend on the cutoff and k-points, and different programs and functionals share no zero. A gap that is reported also takes in k-points off these meshes
| Program | Functional | Cutoff (eV) | Cell | Å³/atom | k-points | Energy (eV) | Band edges on its mesh (eV) | Pressure (GPa) | Largest force (eV/Å) |
| --- | --- | --- | --- | --- | --- | --- | --- | --- | --- |
| Our DFT code | r2scan+rvv10 | 500 | Sn1Ge1Si3O9 | 11.559 | 24 | −17380.07083 | 6.2963 10.2393 | −0.428 | 0.0694 |
| Our DFT code | r2scan+rvv10 | 500 | Sn1Ge1Si3O9 | 11.545 | 24 | −17380.07211 | 6.3253 10.2795 | 0.002 | 0.0047 |
| Our DFT code | r2scan+rvv10 | 500 | Sn1Ge1Si3O9 | 11.545 | 84 | −17380.07209 | 6.3276 10.1551 | 0.002 | 0.0047 |
| Our DFT code | r2scan+rvv10 | 500 | Sn7Si21Ge7O63 | 11.545 | 5 | −121659.96948 | 6.3911 10.1948 | −0.316 | 0.0093 |
| Our DFT code | r2scan+rvv10 (spin) | 500 | Sn7Si21Ge7O63 | 11.545 | 5 | −121659.96948 | 6.3911 10.1948 | −0.316 | 0.0094 |
| Our DFT code | r2scan+rvv10 (spin) | 500 | Sn7Si21Ge7O63 | 11.545 | 5 | −121659.96948 | 6.3911 10.1948 | −0.316 | 0.0093 |
| Our DFT code | r2scan+rvv10 | 500 | Sn7Si21Ge7O63 | 11.545 | 5 | −121659.92544 | 6.3287 10.1803 | −0.234 | 0.0070 |
| Our DFT code | r2scan+rvv10 (spin) | 500 | Sn7Si21Ge7O63 | 11.545 | 5 | −121659.92544 | 6.3287 10.1803 | −0.234 | 0.0069 |
| Our DFT code | r2scan+rvv10 | 500 | Sn7Si21Ge7O63 | 11.545 | 5 | −121659.92038 | 6.3268 10.1800 | −0.219 | 0.0062 |
| Our DFT code | r2scan+rvv10 (spin) | 500 | Sn7Si21Ge7O63 | 11.545 | 5 | −121659.92038 | 6.3268 10.1800 | −0.219 | 0.0062 |
| Our DFT code | r2scan+rvv10 (spin) | 500 | Sn7Si21Ge7O63 | 11.545 | 5 | −121659.92038 | 6.3268 10.1800 | −0.219 | 0.0063 |
| Our DFT code | r2scan+rvv10 | 500 | Sn1Ge1Si3O9 | 11.545 | 37 | −17380.07208 | 6.3289 10.2232 | 0.002 | 0.0047 |
| Our DFT code | r2scan+rvv10 | 500 | Sn1Ge1Si3O9 | 11.545 | 24 | −17380.07211 | 6.3253 10.2795 |  |  |
| Our DFT code | r2scan+rvv10 | 500 | Sn1Ge1Si3O9 | 11.545 | 22 | −17380.07210 | 6.3083 10.1741 | 0.001 | 0.0047 |
| Our DFT code | r2scan+rvv10 | 500 | Sn7Si21Ge7O63 | 11.545 | 10 | −121659.96931 | 6.4003 10.2416 | −0.316 | 0.0094 |
| Our DFT code | r2scan+rvv10 | 500 | Sn7Si21Ge7O63 | 11.545 | 10 | −121659.92530 | 6.3482 10.2271 | −0.234 | 0.0069 |
| Our DFT code | r2scan+rvv10 | 500 | Sn7Si21Ge7O63 | 11.545 | 10 | −121659.92023 | 6.3463 10.2255 | −0.219 | 0.0062 |
| Our DFT code | r2scan+rvv10 | 500 | Sn7Ge7Si21O63 | 11.545 | 5 | −121660.50456 | 6.3076 10.1724 | 0.008 | 0.0112 |
